# Excerpts of the DFT runs: Zn3Ag2As2O9

Calculated with VASP (r²SCAN+rVV10).

The nominal charges in Zn3Ag2As2O9 are Zn +2, Ag +1, As +5 and O -2.

VASP, the last line of OSZICAR for every state that had DFT:
polymorph S1, state S1, 16 atoms: 1 F= -.16393163E+03 E0= -.16393163E+03  d E =-.637048E-20
    E0 / atoms = -163.93163 / 16 = -10.24573 eV
polymorph F2, state F2-1, 64 atoms: 1 F= -.65550011E+03 E0= -.65550011E+03  d E =-.275103E-17
    E0 / atoms = -655.50011 / 64 = -10.24219 eV
polymorph F2-2, state F2-2, 64 atoms: 1 F= -.65539059E+03 E0= -.65539059E+03  d E =-.584563E-43
    E0 / atoms = -655.39059 / 64 = -10.24048 eV
polymorph S17, state S17, 64 atoms: 1 F= -.65536807E+03 E0= -.65536807E+03  d E =-.524120E-43
    E0 / atoms = -655.36807 / 64 = -10.24013 eV
polymorph S13, state S13, 64 atoms: 1 F= -.65507056E+03 E0= -.65507056E+03  d E =-.522336E-20
    E0 / atoms = -655.07056 / 64 = -10.23548 eV
polymorph S23, state S23, 64 atoms: 1 F= -.65502659E+03 E0= -.65502659E+03  d E =-.890089E-39
    E0 / atoms = -655.02659 / 64 = -10.23479 eV
polymorph S16, state S16, 16 atoms: 1 F= -.16373615E+03 E0= -.16373615E+03  d E =-.111445E-11
    E0 / atoms = -163.73615 / 16 = -10.23351 eV
polymorph F3, state F3-1, 16 atoms: 1 F= -.16372904E+03 E0= -.16372904E+03  d E =-.146898E-14
    E0 / atoms = -163.72904 / 16 = -10.23306 eV
polymorph S54, state S54, 32 atoms: 1 F= -.32701263E+03 E0= -.32701263E+03  d E =-.530093E-34
    E0 / atoms = -327.01263 / 32 = -10.21914 eV
polymorph S81, state S81, 32 atoms: 1 F= -.32696752E+03 E0= -.32696752E+03  d E =-.446165E-15
    E0 / atoms = -326.96752 / 32 = -10.21773 eV
polymorph S90, state S90, 64 atoms: 1 F= -.65386422E+03 E0= -.65386422E+03  d E =-.349866E-12
    E0 / atoms = -653.86422 / 64 = -10.21663 eV
polymorph S82, state S82, 32 atoms: 1 F= -.32690364E+03 E0= -.32690364E+03  d E =-.271171E-64
    E0 / atoms = -326.90364 / 32 = -10.21574 eV
polymorph S1, state F1-SQS, 48 atoms: 1 F= -.48962884E+03 E0= -.48962884E+03  d E =-.593041E-21
    E0 / atoms = -489.62884 / 48 = -10.20060 eV

VASP's OSZICAR for state S1:
       N       E                     dE             d eps       ncg     rms          rms(c)
DAV:   1    -0.163982927600E+03   -0.16398E+03   -0.33780E+00 10696   0.191E+01    0.209E+00
DAV:   2    -0.163931031003E+03    0.51897E-01   -0.48311E-01 11680   0.169E+01    0.896E-01
DAV:   3    -0.163932206756E+03   -0.11758E-02   -0.56485E-02 12872   0.389E+00    0.491E-01
DAV:   4    -0.163931911220E+03    0.29554E-03   -0.80395E-03 12832   0.118E+00    0.162E-01
DAV:   5    -0.163931675431E+03    0.23579E-03   -0.94079E-04 12816   0.627E-01    0.454E-02
DAV:   6    -0.163931631009E+03    0.44422E-04   -0.22320E-04 12296   0.259E-01    0.180E-02
DAV:   7    -0.163931636076E+03   -0.50676E-05   -0.32219E-05  9056   0.911E-02    0.858E-03
DAV:   8    -0.163931631634E+03    0.44425E-05   -0.54543E-06  5776   0.606E-02
   1 F= -.16393163E+03 E0= -.16393163E+03  d E =-.637048E-20

VASP's OUTCAR for state S1, positions and forces, with the atoms in the order O O O O O O O O O Zn Zn Zn As As Ag Ag:
 POSITION                                       TOTAL-FORCE (eV/Angst)
 -----------------------------------------------------------------------------------
      1.52900     -0.13469      4.42150        -0.001192      0.000410     -0.002828
      4.22582      1.52725      0.89613         0.008691      0.001455      0.006759
     -0.03579      5.01209      1.49608         0.003257     -0.011464      0.005226
     -0.89436     -1.60495      5.24214        -0.000644      0.008315      0.007075
     -1.24942      1.37975      5.59365        -0.003289     -0.000222     -0.015231
      4.25798      0.04008      3.22063         0.002326     -0.004966     -0.006441
      2.82850      2.43411      3.02514        -0.000002     -0.005062     -0.007316
      1.86928      2.52037      5.95753        -0.003839     -0.002084      0.005314
     -0.08495      2.55172      3.10661         0.003843      0.002380     -0.001955
      1.33330      1.73924      4.18924         0.002179      0.000386      0.000092
      3.27623     -0.26284      5.14870        -0.000888     -0.000427      0.001249
     -0.51825      4.51515      3.45420         0.001052      0.000917     -0.000251
     -2.09934      2.72811      6.15373         0.003685      0.004476     -0.000726
      4.24036      1.60945      2.56304        -0.007679     -0.000871      0.003959
      2.18144      4.36367      1.71496        -0.002449      0.012712      0.001801
      1.94252      1.85327      0.43097        -0.005051     -0.005955      0.003274
 -----------------------------------------------------------------------------------
    total drift:                                0.006632      0.001375      0.012072
